# A search for the first reaction for F4-1: Rb3SrCaCdCl9

Its self-consistent runs, the preliminary ones and those for corrections included. Energies and band edges depend on the cutoff and k-points, and different programs and functionals share no zero
| Program | Functional | Cutoff (eV) | Cell | Å³/atom | k-points | Energy (eV) | Pressure (GPa) | Largest force (eV/Å) |
| --- | --- | --- | --- | --- | --- | --- | --- | --- |
| VASP | r2scan+rvv10 (spin) | 500 | Ca4Rb4Cl12 | 30.157 | 5 | −231.63741 |  | 0.0134 |
| VASP | r2scan+rvv10 | 600 | Ca4Rb4Cl12 | 29.364 | 5 | −231.71191 | 0.011 | 0.0046 |
| VASP | r2scan+rvv10 | 600 | Ca4Rb4Cl12 | 29.364 | 12 | −231.71262 | 0.067 | 0.0042 |
| VASP | r2scan+rvv10 (spin) | 500 | Rb8Cd2Cl12 | 31.852 | 4 | −280.91305 |  | 0.0363 |
| VASP | r2scan+rvv10 | 600 | Rb8Cd2Cl12 | 30.891 | 2 | −280.97588 | 0.015 | 0.0103 |
| VASP | r2scan+rvv10 | 600 | Rb8Cd2Cl12 | 30.891 | 8 | −280.98028 | 0.058 | 0.0107 |
| VASP | r2scan+rvv10 (spin) | 500 | Rb4Cd4Cl12 | 27.572 | 6 | −247.49227 |  | 0.0359 |
| VASP | r2scan+rvv10 | 600 | Rb4Cd4Cl12 | 26.546 | 5 | −247.57208 | 0.017 | 0.0162 |
| VASP | r2scan+rvv10 | 600 | Rb4Cd4Cl12 | 26.546 | 16 | −247.57321 | 0.072 | 0.0140 |
| VASP | r2scan+rvv10 (spin) | 500 | Rb4Sr8Cl20 | 28.573 | 5 | −423.48500 |  | 0.0449 |
| VASP | r2scan+rvv10 | 600 | Rb4Sr8Cl20 | 27.727 | 3 | −423.58384 | 0.006 | 0.0067 |
| VASP | r2scan+rvv10 | 600 | Rb4Sr8Cl20 | 27.727 | 11 | −423.58831 | 0.066 | 0.0060 |
| VASP | r2scan+rvv10 (spin) | 500 | Rb4Cl4O16 | 16.936 | 6 | −197.04025 |  | 0.1955 |
| VASP | r2scan+rvv10 | 600 | Rb4Cl4O16 | 15.937 | 6 | −197.30579 | −0.002 | 0.0262 |
| VASP | r2scan+rvv10 | 600 | Rb4Cl4O16 | 15.937 | 18 | −197.30600 | −0.077 | 0.0265 |
| VASP | r2scan+rvv10 (spin) | 500 | Rb2Ca2Cl6 | 30.206 | 5 | −115.77562 |  | 0.0219 |
| VASP | r2scan+rvv10 | 600 | Rb2Ca2Cl6 | 29.417 | 5 | −115.81587 | 0.030 | 0.0047 |
| VASP | r2scan+rvv10 | 600 | Rb2Ca2Cl6 | 29.417 | 12 | −115.81620 | 0.081 | 0.0048 |
